# Searches of neighbouring compositions: Lu6GeAu

DFT here is VASP in r²SCAN+rVV10. “The potential” is a learned interatomic potential.

Lu7Ge2Au, as DFT relaxed it:
Cm; a 17.070, b 9.619, c 6.056, α 90.0, β 90.8, γ 90.0
Lu 2a 0.166 0.500 0.427
Lu 2a 0.330 0.000 0.946
Lu 4b 0.063 0.185 0.243
Lu 2a 0.377 0.500 0.241
Lu 4b 0.440 0.315 0.750
Lu 2a 0.130 0.000 0.744
Lu 4b 0.271 0.800 0.475
Lu 2a 0.459 0.000 0.476
Lu 4b 0.230 0.692 0.970
Lu 2a 0.031 0.500 0.973
Ge 4b 0.404 0.214 0.189
Ge 2a 0.192 0.000 0.198
Ge 2a 0.312 0.500 0.681
Au 4b 0.094 0.291 0.686
Lu has 12 to 15 neighbours at 2.80–3.92 Å; Ge has 7 or 8 neighbours at 2.80–3.33 Å; Au has 7 neighbours at 2.84–3.29 Å.

The relaxation of Lu7Ge2Au on the coarser k-mesh, printed by the script:
step   energy/eV  volume/Å³  force/(eV/Å)  pressure/GPa  cycles
   1  -687.71422    496.914        0.2231        -0.066      22
   2  -687.66615    487.041        0.2706          1.28      21
   3  -687.72609    497.081        0.1875        -0.098      23
   4  -687.73936    497.262        0.0281        -0.103      18
   5  -687.73973     497.48        0.0297        -0.204      22
   6  -687.73997     497.15        0.0052        -0.112      24

VASP's OSZICAR for Lu7Ge2Au, on the final 6×4×4 k-mesh:
       N       E                     dE             d eps       ncg     rms          rms(c)
DAV:   1    -0.687706708177E+03   -0.68771E+03   -0.74103E+00 21264   0.244E+01    0.299E+00
DAV:   2    -0.687649911855E+03    0.56796E-01   -0.14547E+00 23608   0.177E+01    0.314E+00
DAV:   3    -0.687681418748E+03   -0.31507E-01   -0.47636E-01 25752   0.616E+00    0.248E+00
DAV:   4    -0.687708410241E+03   -0.26991E-01   -0.22933E-01 22760   0.720E+00    0.151E+00
DAV:   5    -0.687724436357E+03   -0.16026E-01   -0.13518E-01 23536   0.677E+00    0.416E-01
DAV:   6    -0.687741606314E+03   -0.17170E-01   -0.15945E-01 24600   0.329E+00    0.291E-01
DAV:   7    -0.687750141400E+03   -0.85351E-02   -0.91262E-02 22576   0.255E+00    0.272E-01
DAV:   8    -0.687753893544E+03   -0.37521E-02   -0.37312E-02 22464   0.134E+00    0.152E-01
DAV:   9    -0.687757924397E+03   -0.40309E-02   -0.31492E-02 25824   0.798E-01    0.131E-01
DAV:  10    -0.687759005095E+03   -0.10807E-02   -0.83718E-03 19296   0.853E-01    0.107E-01
DAV:  11    -0.687759639874E+03   -0.63478E-03   -0.63736E-03 24328   0.562E-01    0.672E-02
DAV:  12    -0.687760146651E+03   -0.50678E-03   -0.31174E-03 21792   0.319E-01    0.480E-02
DAV:  13    -0.687760291676E+03   -0.14502E-03   -0.79870E-04 19648   0.187E-01    0.356E-02
DAV:  14    -0.687760374398E+03   -0.82723E-04   -0.82182E-04 16800   0.110E-01    0.465E-02
DAV:  15    -0.687760398606E+03   -0.24207E-04   -0.28923E-04 16152   0.576E-02    0.520E-02
DAV:  16    -0.687760405870E+03   -0.72643E-05   -0.80315E-05 16120   0.289E-02    0.574E-02
DAV:  17    -0.687760399450E+03    0.64204E-05   -0.22859E-06 10000   0.528E-02    0.551E-02
DAV:  18    -0.687760372300E+03    0.27149E-04   -0.46524E-06 10200   0.122E-01    0.518E-02
DAV:  19    -0.687760367927E+03    0.43734E-05   -0.49557E-06 10360   0.887E-02
   1 F= -.68776037E+03 E0= -.68772039E+03  d E =-.799652E-01

Lu9GeAu2, as DFT relaxed it:
C2/c; a 11.437, b 12.035, c 9.630, α 90.0, β 113.1, γ 90.0
Lu 8f 0.336 0.179 0.759
Lu 8f 0.248 0.890 0.561
Lu 8f 0.377 0.099 0.441
Lu 4e 0.500 0.727 0.750
Lu 8f 0.433 0.372 0.551
Ge 4e 0.500 0.989 0.750
Au 8f 0.136 0.984 0.249
Lu has 13 or 14 neighbours at 2.91–3.90 Å; Ge has 9 neighbours at 2.91–3.15 Å; Au has 8 neighbours at 2.93–3.00 Å.

The relaxation of Lu9GeAu2 on the coarser k-mesh, printed by the script:
step   energy/eV  volume/Å³  force/(eV/Å)  pressure/GPa  cycles
   1   -907.7167    609.955        0.1164        -0.131      20
   2  -907.65199    597.837        0.1351        -1.721      24
   3  -907.29131    576.891        0.1882          4.95      42
   4  -907.59466    591.413          0.06          2.09      24
   5  -907.64925    595.126        0.0442           1.8      25
   6  -907.73236    610.561        0.0681         0.021      28
   7  -907.73946    610.083        0.0164          0.16      26
   8  -907.74066    611.164        0.0226        -0.483      39
   9  -907.73339    610.663        0.0638        -0.323      26
  10  -907.73967    609.839        0.0234        -0.036      31

VASP's OSZICAR for Lu9GeAu2, on the final 4×4×4 k-mesh:
       N       E                     dE             d eps       ncg     rms          rms(c)
DAV:   1    -0.907857299768E+03   -0.90786E+03   -0.82583E+00 22704   0.264E+01    0.247E+00
DAV:   2    -0.907642190128E+03    0.21511E+00   -0.22214E+00 23352   0.125E+01    0.350E+00
DAV:   3    -0.907710990804E+03   -0.68801E-01   -0.84003E-01 22488   0.656E+00    0.299E+00
DAV:   4    -0.907750969027E+03   -0.39978E-01   -0.29739E-01 19656   0.806E+00    0.176E+00
DAV:   5    -0.907762934443E+03   -0.11965E-01   -0.86965E-02 19536   0.724E+00    0.410E-01
DAV:   6    -0.907793561078E+03   -0.30627E-01   -0.28807E-01 22640   0.283E+00    0.366E-01
DAV:   7    -0.907798811308E+03   -0.52502E-02   -0.74472E-02 18736   0.256E+00    0.228E-01
DAV:   8    -0.907802694276E+03   -0.38830E-02   -0.43700E-02 21688   0.129E+00    0.128E-01
DAV:   9    -0.907805927912E+03   -0.32336E-02   -0.25616E-02 22712   0.820E-01    0.114E-01
DAV:  10    -0.907806786569E+03   -0.85866E-03   -0.79895E-03 17864   0.687E-01    0.491E-02
DAV:  11    -0.907807967997E+03   -0.11814E-02   -0.10627E-02 21448   0.375E-01    0.353E-02
DAV:  12    -0.907808184903E+03   -0.21691E-03   -0.12713E-03 17136   0.231E-01    0.316E-02
DAV:  13    -0.907808326198E+03   -0.14130E-03   -0.89295E-04 14176   0.201E-01    0.153E-02
DAV:  14    -0.907808446320E+03   -0.12012E-03   -0.74146E-04 16592   0.101E-01    0.188E-02
DAV:  15    -0.907808482211E+03   -0.35891E-04   -0.19948E-04 17216   0.579E-02    0.130E-02
DAV:  16    -0.907808479912E+03    0.22988E-05   -0.26267E-05 11360   0.382E-02
   1 F= -.90780848E+03 E0= -.90775452E+03  d E =-.107917E+00

Lu8GeAu, as DFT relaxed it:
P21/m; a 12.073, b 3.860, c 12.209, α 90.0, β 112.6, γ 90.0
Lu 2e 0.372 0.250 0.193
Lu 2e 0.551 0.750 0.421
Lu 2e 0.756 0.250 0.642
Lu 2e 0.635 0.250 0.048
Lu 2e 0.749 0.250 0.351
Lu 2e 0.892 0.750 0.194
Lu 2e 0.051 0.250 0.423
Lu 2e 0.126 0.750 0.044
Ge 2e 0.922 0.750 0.806
Au 2e 0.571 0.750 0.190
Lu has 12 to 14 neighbours at 2.86–3.93 Å; Ge has 8 neighbours at 2.86–3.00 Å; Au has 8 neighbours at 2.89–3.09 Å.

The relaxation of Lu8GeAu on the coarser k-mesh, printed by the script:
step   energy/eV  volume/Å³  force/(eV/Å)  pressure/GPa  cycles
   1  -730.10067    525.148        0.1604        -0.139      20
   2  -730.08123    535.702        0.1602        -1.285      22
   3   -730.1603    522.909          0.09         0.239      23
   4  -730.16743    526.779        0.0588        -0.342      24
   5  -730.17045     525.77        0.0332        -0.301      26
   6  -730.17042     524.12         0.035         0.012      22
   7  -730.17201    524.883        0.0121        -0.016      18
   8  -730.17256    524.883        0.0097        -0.092      21
   9   -730.1224    514.447        0.0389         1.165      22
  10  -730.17254    525.416        0.0042        -0.162      18

VASP's OSZICAR for Lu8GeAu, on the final 9×3×3 k-mesh:
       N       E                     dE             d eps       ncg     rms          rms(c)
DAV:   1    -0.730204949726E+03   -0.73020E+03   -0.80869E+00 18030   0.162E+01    0.472E+00
DAV:   2    -0.730140530103E+03    0.64420E-01   -0.16433E+00 20385   0.207E+01    0.298E+00
DAV:   3    -0.730172610284E+03   -0.32080E-01   -0.78591E-01 20235   0.102E+01    0.248E+00
DAV:   4    -0.730186689498E+03   -0.14079E-01   -0.35972E-01 19410   0.742E+00    0.116E+00
DAV:   5    -0.730205919731E+03   -0.19230E-01   -0.16529E-01 18300   0.477E+00    0.501E-01
DAV:   6    -0.730208875521E+03   -0.29558E-02   -0.72156E-02 18090   0.413E+00    0.236E-01
DAV:   7    -0.730214900776E+03   -0.60253E-02   -0.48151E-02 21015   0.184E+00    0.157E-01
DAV:   8    -0.730217792561E+03   -0.28918E-02   -0.25426E-02 17295   0.125E+00    0.112E-01
DAV:   9    -0.730219422640E+03   -0.16301E-02   -0.12033E-02 18795   0.743E-01    0.584E-02
DAV:  10    -0.730220600300E+03   -0.11777E-02   -0.92327E-03 24195   0.325E-01    0.361E-02
DAV:  11    -0.730221026006E+03   -0.42571E-03   -0.17096E-03 16545   0.229E-01    0.266E-02
DAV:  12    -0.730221221530E+03   -0.19552E-03   -0.22422E-04 13800   0.181E-01    0.113E-02
DAV:  13    -0.730221203961E+03    0.17569E-04   -0.24728E-04 14475   0.848E-02    0.146E-02
DAV:  14    -0.730221247421E+03   -0.43460E-04   -0.78442E-05 12045   0.628E-02    0.718E-03
DAV:  15    -0.730221281989E+03   -0.34569E-04   -0.53651E-05 12285   0.376E-02    0.601E-03
DAV:  16    -0.730221268177E+03    0.13812E-04   -0.16427E-05 11565   0.350E-02    0.459E-03
DAV:  17    -0.730221267799E+03    0.37774E-06   -0.24851E-06  7845   0.158E-02
   1 F= -.73022127E+03 E0= -.73017977E+03  d E =-.829963E-01

Lu5GeAu, as DFT relaxed it:
Cm; a 11.843, b 3.877, c 8.365, α 90.0, β 113.6, γ 90.0
Lu 2a 0.834 0.500 0.078
Lu 2a 0.063 0.500 0.838
Lu 2a 0.211 0.000 0.644
Lu 2a 0.865 0.000 0.456
Lu 2a 0.099 0.000 0.203
Ge 2a 0.388 0.500 0.854
Au 2a 0.041 0.500 0.426
Lu has 13 to 15 neighbours at 2.87–3.97 Å; Ge has 8 neighbours at 2.88–3.23 Å; Au has 8 neighbours at 2.87–3.35 Å.

The relaxation of Lu5GeAu on the coarser k-mesh, printed by the script:
step   energy/eV  volume/Å³  force/(eV/Å)  pressure/GPa  cycles
   1  -253.39649     175.89        0.1033         -0.02      17
   2  -253.37956    172.395        0.1043         1.397      20
   3  -253.39886    176.049         0.016        -0.113      17

VASP's OSZICAR for Lu5GeAu, on the final 9×6×5 k-mesh:
       N       E                     dE             d eps       ncg     rms          rms(c)
DAV:   1    -0.254755249819E+03   -0.25476E+03   -0.78603E+00 39528   0.768E+01    0.899E+00
DAV:   2    -0.253396229200E+03    0.13590E+01   -0.51862E+00 40932   0.258E+01    0.212E+00
DAV:   3    -0.253372558715E+03    0.23670E-01   -0.11239E+00 43864   0.129E+01    0.138E+00
DAV:   4    -0.253399039071E+03   -0.26480E-01   -0.26320E-01 41800   0.695E+00    0.950E-01
DAV:   5    -0.253408976889E+03   -0.99378E-02   -0.68260E-02 33840   0.708E+00    0.362E-01
DAV:   6    -0.253412259921E+03   -0.32830E-02   -0.40697E-02 37608   0.408E+00    0.117E-01
DAV:   7    -0.253413821085E+03   -0.15612E-02   -0.19619E-02 38756   0.139E+00    0.102E-01
DAV:   8    -0.253414334650E+03   -0.51357E-03   -0.56312E-03 35632   0.107E+00    0.549E-02
DAV:   9    -0.253414569522E+03   -0.23487E-03   -0.18348E-03 38624   0.623E-01    0.354E-02
DAV:  10    -0.253414747283E+03   -0.17776E-03   -0.11318E-03 28856   0.379E-01    0.363E-02
DAV:  11    -0.253414829462E+03   -0.82179E-04   -0.38825E-04 30072   0.415E-01    0.153E-02
DAV:  12    -0.253414908239E+03   -0.78777E-04   -0.72541E-04 38136   0.139E-01    0.908E-03
DAV:  13    -0.253414895513E+03    0.12725E-04   -0.49357E-05 30644   0.680E-02    0.563E-03
DAV:  14    -0.253414886436E+03    0.90774E-05   -0.24856E-05 25672   0.363E-02    0.548E-03
DAV:  15    -0.253414890039E+03   -0.36031E-05   -0.54160E-06 18268   0.303E-02    0.449E-03
DAV:  16    -0.253414894026E+03   -0.39869E-05   -0.62693E-07 14504   0.334E-02    0.306E-03
DAV:  17    -0.253414894130E+03   -0.10444E-06   -0.41437E-07 14308   0.268E-02
   1 F= -.25341489E+03 E0= -.25340048E+03  d E =-.288369E-01

The lowest states of the two searches for Lu7GeAu, in the potential:
group  atoms  Å³/atom  meV/atom
Cm         9    26.10       0.0
Cm         9    26.10       0.0
P-1       18    26.12      14.2
P-1       18    26.12      14.2
Pm        18    25.78      14.7
P-1       18    26.13      15.5
Cm         9    26.15      15.9
Cm         9    26.15      15.9
Cm        18    25.76      18.0
P-6        9    25.71      21.7
P-6        9    25.66      21.7
Pm        18    25.68      24.0

The lowest of them:
Cm; a 12.051, b 3.824, c 10.290, α 90.0, β 97.8, γ 90.0
Lu 2a 0.300 0.500 0.111
Lu 2a 0.111 0.000 0.297
Lu 2a 0.328 0.500 0.444
Lu 2a 0.048 0.500 0.584
Lu 2a 0.374 0.500 0.783
Lu 2a 0.159 0.000 0.856
Lu 2a 0.016 0.500 0.034
Ge 2a 0.432 0.000 0.291
Au 2a 0.235 0.000 0.600
Lu has 12 to 15 neighbours at 2.83–3.97 Å; Ge has 8 neighbours at 2.87–3.14 Å; Au has 8 neighbours at 2.83–3.27 Å.

The lowest states of the two searches for Lu5GeAu, in the potential:
group  atoms  Å³/atom  meV/atom
Cm         7    25.13       0.0
Cm         7    25.13       0.0
Amm2      14    25.17       5.2
P-6m2     28    24.53       8.3
Amm2      28    24.42       9.0
Amm2      28    24.42       9.0
Cc        14    25.43       9.5
Cc        14    25.43       9.5
P-1       14    25.48       9.5
P-1       14    25.48       9.5
C2        14    25.48       9.9
Amm2      28    24.67      12.2

The lowest of them:
Cm; a 11.891, b 3.861, c 8.354, α 90.0, β 113.5, γ 90.0
Lu 2a 0.166 0.500 0.921
Lu 2a 0.937 0.500 0.162
Lu 2a 0.789 0.000 0.357
Lu 2a 0.135 0.000 0.546
Lu 2a 0.901 0.000 0.797
Ge 2a 0.612 0.500 0.145
Au 2a 0.959 0.500 0.572
Lu has 13 to 15 neighbours at 2.86–3.98 Å; Ge has 8 neighbours at 2.88–3.24 Å; Au has 8 neighbours at 2.86–3.33 Å.

The lowest states of the two searches for Lu9GeAu2, in the potential:
group  atoms  Å³/atom  meV/atom
C2/c      24    25.41       0.0
P21/m     24    25.43       1.4
P1        48    25.46       4.5
Cmcm      24    25.51       5.5
Amm2      24    25.54       5.8
Amm2      24    25.54       5.8
C2/m      24    25.53       6.0
C2        48    25.50       6.1
C2        48    25.50       6.1
C2        48    25.52       6.2
C2        24    25.54       6.3
C2        24    25.54       6.3

The lowest of them:
C2/c; a 11.372, b 12.047, c 9.672, α 90.0, β 113.0, γ 90.0
Lu 8f 0.337 0.177 0.760
Lu 8f 0.248 0.890 0.561
Lu 8f 0.377 0.102 0.440
Lu 4e 0.500 0.724 0.750
Lu 8f 0.433 0.372 0.551
Ge 4e 0.500 0.988 0.750
Au 8f 0.137 0.987 0.250
Lu has 13 or 14 neighbours at 2.91–3.90 Å; Ge has 9 neighbours at 2.91–3.18 Å; Au has 8 neighbours at 2.91–3.03 Å.

The lowest states of the two searches for Lu9Ge2Au, in the potential:
group  atoms  Å³/atom  meV/atom
Cm        24    25.48       0.0
Cm        24    25.48       0.0
C2/m      24    25.46       0.1
C2/m      24    25.46       0.1
Amm2      24    25.44       0.4
Amm2      24    25.45       0.4
C2        24    25.45       0.6
C2        24    25.45       0.6
C2/m      24    25.47       0.6
P1        24    25.48       2.3
Pm        24    25.64       2.4
P21/m     24    25.36       3.1

The lowest of them:
Cm; a 21.352, b 3.883, c 14.781, α 90.0, β 93.5, γ 90.0
Lu 2a 0.062 0.000 0.373
Lu 2a 0.272 0.000 0.292
Lu 2a 0.400 0.500 0.240
Lu 2a 0.435 0.000 0.427
Lu 2a 0.307 0.000 0.555
Lu 2a 0.027 0.000 0.113
Lu 2a 0.230 0.500 0.711
Lu 2a 0.438 0.500 0.625
Lu 2a 0.065 0.500 0.571
Lu 2a 0.101 0.000 0.761
Lu 2a 0.473 0.500 0.890
Lu 2a 0.193 0.500 0.443
Lu 2a 0.397 0.000 0.046
Lu 2a 0.103 0.500 0.960
Lu 2a 0.231 0.000 0.906
Lu 2a 0.269 0.500 0.095
Lu 2a 0.141 0.500 0.222
Lu 2a 0.360 0.000 0.777
Ge 2a 0.001 0.500 0.251
Ge 2a 0.334 0.500 0.415
Ge 2a 0.499 0.000 0.749
Ge 2a 0.165 0.000 0.083
Au 2a 0.167 0.000 0.583
Au 2a 0.332 0.500 0.916
Lu has 14 neighbours at 2.90–4.00 Å; Ge has 8 neighbours at 2.90–3.06 Å; Au has 8 neighbours at 2.91–3.07 Å.

The lowest states of the two searches for Lu8GeAu, in the potential:
group  atoms  Å³/atom  meV/atom
P21/m     20    26.26       0.0
Cm        10    26.27       0.2
Cm        10    26.27       0.2
P2/m      20    26.27       1.6
Cm        20    26.34       6.2
Pm        10    26.33       6.6
Cm        20    26.45       7.4
P-1       20    26.24       9.4
P1        30    26.82      22.9
Pm        20    26.33      27.3
Cm        10    26.52      30.6
P1        30    26.85      31.2

The lowest of them:
P21/m; a 12.060, b 3.801, c 12.395, α 90.0, β 112.4, γ 90.0
Lu 2e 0.377 0.250 0.193
Lu 2e 0.554 0.750 0.422
Lu 2e 0.754 0.250 0.646
Lu 2e 0.635 0.250 0.047
Lu 2e 0.751 0.250 0.350
Lu 2e 0.892 0.750 0.195
Lu 2e 0.055 0.250 0.424
Lu 2e 0.128 0.750 0.044
Ge 2e 0.924 0.750 0.808
Au 2e 0.573 0.750 0.191
Lu has 12 to 14 neighbours at 2.87–3.96 Å; Ge has 8 neighbours at 2.87–3.01 Å; Au has 8 neighbours at 2.89–3.06 Å.

The lowest states of the two searches for Lu7Ge2Au, in the potential:
group   atoms  Å³/atom  meV/atom
Cm         20    24.85       0.0
Cm         20    24.85       0.0
Cmc21      20    24.90       2.2
Cmc21      20    24.91       2.2
Cc         20    24.84       4.8
Cc         20    24.84       4.8
P4/mbm     20    24.41      16.3
P4/mbm     20    24.41      16.3
Pm         20    24.52      30.0
C2/m       10    24.33      36.2
Pm         20    24.41      47.3
Cm         40    24.38      47.7

The lowest of them:
Cm; a 17.015, b 9.608, c 6.080, α 90.0, β 90.6, γ 90.0
Lu 2a 0.835 0.500 0.572
Lu 2a 0.669 0.000 0.060
Lu 4b 0.938 0.185 0.755
Lu 2a 0.623 0.500 0.755
Lu 4b 0.560 0.315 0.252
Lu 2a 0.872 0.000 0.253
Lu 4b 0.729 0.804 0.524
Lu 2a 0.541 0.000 0.525
Lu 4b 0.769 0.695 0.028
Lu 2a 0.969 0.500 0.030
Ge 4b 0.596 0.215 0.813
Ge 2a 0.808 0.000 0.807
Ge 2a 0.689 0.500 0.317
Au 4b 0.905 0.290 0.311
Lu has 12 to 15 neighbours at 2.80–3.91 Å; Ge has 8 neighbours at 2.80–3.32 Å; Au has 7 neighbours at 2.84–3.33 Å.
